# Inelastic neutron scattering: Sr4Cu8Si5Se3O24, polymorph F2

The nominal charges in Sr4Cu8Si5Se3O24 are Sr +2, Cu +1, Si +4, Se +4 and O -2.

Inelastic neutron scattering of polymorph F2: peaks of a powder's coherent one-phonon spectrum at 20 K, from the learned potential's phonons, averaged over Q from 2 to 10 1/Å
Polymorph F2's values are those of ordering F2-1 (P1, 44 atoms) alone. It stands for 100% of the weight at 300 K, which is its own and that of any other orderings that weren't calculated and are assigned to it. It is periodic, so disorder among the sites isn't included.
A peak is a bin, 1.29 meV wide, that stands over three combined standard errors above the dip between it and any higher one. The search starts after the first bin that lies wholly above 0.1 THz, and at most the ten highest are listed.
| Energy (meV) | THz | S (fm² per meV and atom) | Standard error of S over ten batches of directions |
| --- | --- | --- | --- |
| 5.8 | 1.41 | 0.2056 | ±0.0028 |
| 17.5 | 4.22 | 0.1024 | ±0.0011 |
| 22.6 | 5.47 | 0.0681 | ±0.0006 |
| 25.2 | 6.10 | 0.0579 | ±0.0010 |
| 27.8 | 6.72 | 0.0442 | ±0.0005 |
| 33.0 | 7.97 | 0.0369 | ±0.0006 |
| 38.1 | 9.22 | 0.0342 | ±0.0009 |
| 48.5 | 11.72 | 0.0273 | ±0.0005 |
| 54.9 | 13.29 | 0.0332 | ±0.0003 |
| 60.1 | 14.54 | 0.0273 | ±0.0003 |

Limits and warnings
The bars cover the sampling alone. Incoherent scattering, absorption, scattering by several phonons and the modes' widths are left out, as is which Q and E an instrument can reach.
For these phonons DFT's structure of F2 was relaxed afresh in the learned potential, which changed it by 3.7% in volume and up to 0.48 Å in an atom's place. The phonons are those of the result, which can differ from the search's structure too.
For Se in F2 44% of the rms force isn't harmonic at 600 K, so that element's motion is rough from there.
No separate long-range electric term is added to the phonons, so the splitting of longitudinal from transverse optical modes is missing at Γ and rough near it.

Wall time and hardware
The phonons, the pair distributions and the neutron spectra together, in the learned potential, for F2 (44 atoms in the cell): 77 s on one H100 and 20 CPU cores, both shared with up to five other calculations.
